# Thermodynamic integration for S1: LiGaPdI4

Its self-consistent runs, the preliminary ones and those for corrections included. Energies and band edges depend on the cutoff and k-points, and different programs and functionals share no zero
| Program | Functional | Cutoff (eV) | Cell | Å³/atom | k-points | Energy (eV) | Pressure (GPa) | Largest force (eV/Å) |
| --- | --- | --- | --- | --- | --- | --- | --- | --- |
| VASP | r2scan+rvv10 | 600 | Li4Pd4Ga4I16 | 30.768 | 9 | −553.23579 | −0.194 | 0.0466 |
| VASP | r2scan+rvv10 | 600 | Li8Pd8Ga8I32 | 35.186 | 4 | −1094.71499 | 0.259 | 2.4068 |
| VASP | r2scan+rvv10 | 600 | Li8Pd8Ga8I32 | 52.572 | 5 | −1079.41316 | −0.696 | 2.4001 |
| VASP | r2scan+rvv10 | 600 | Li4Pd4Ga4I16 | 36.111 | 6 | −547.32974 | −0.341 | 2.3073 |
| VASP | r2scan+rvv10 | 600 | Li8Pd8Ga8I32 | 31.013 | 4 | −1103.73448 | 0.113 | 1.4482 |
| VASP | r2scan+rvv10 | 600 | Li4Pd4Ga4I16 | 52.344 | 6 | −542.42145 | 0.009 | 3.7852 |
| VASP | r2scan+rvv10 | 600 | Li8Pd8Ga8I32 | 47.199 | 4 | −1084.85095 | −0.799 | 2.2157 |
| VASP | r2scan+rvv10 | 600 | Li8Pd8Ga8I32 | 43.315 | 5 | −1091.46573 | −0.295 | 2.4824 |
| VASP | r2scan+rvv10 | 600 | Li4Pd4Ga4I16 | 35.739 | 6 | −548.35074 | −0.709 | 1.6244 |
| VASP | r2scan+rvv10 | 600 | Li8Pd8Ga8I32 | 37.378 | 4 | −1096.45105 | −1.489 | 1.9305 |
| VASP | r2scan+rvv10 | 600 | Li8Pd8Ga8I32 | 32.706 | 5 | −1103.01122 | 0.041 | 2.1255 |
| VASP | r2scan+rvv10 | 600 | Li4Pd4Ga4I16 | 34.375 | 6 | −549.43771 | −0.463 | 1.5063 |
| VASP | r2scan+rvv10 | 600 | Li8Pd8Ga8I32 | 38.675 | 4 | −1090.55713 | 0.652 | 4.4780 |
